# The removal of an element for F2-1: ZnCr2CuI2Br8

Its self-consistent runs, the preliminary ones and those for corrections included. Energies and band edges depend on the cutoff and k-points, and different programs and functionals share no zero
| Program | Functional | Cutoff (eV) | Cell | Å³/atom | k-points | Energy (eV) | Pressure (GPa) | Largest force (eV/Å) |
| --- | --- | --- | --- | --- | --- | --- | --- | --- |
| VASP | r2scan+rvv10 (spin) | 500 | Cu2Cr4I4Br16 | 41.898 | 4 | −409.32689 |  | 0.3147 |
| VASP | r2scan+rvv10 (spin) | 600 | Cu2Cr4I4Br16 | 32.127 | 7 | −410.35471 | −0.091 | 0.2610 |
| VASP | r2scan+rvv10 (spin) | 600 | Cu2Cr4I4Br16 | 29.555 | 10 | −410.77534 | 0.027 | 0.0176 |
| VASP | r2scan+rvv10 (spin) | 600 | Cu2Cr4I4Br16 | 29.659 | 10 | −410.77376 | −0.004 | 0.0081 |
| VASP | r2scan+rvv10 (spin) | 600 | Cu2Cr4I4Br16 | 29.659 | 28 | −410.77588 | 0.008 | 0.0105 |
| VASP | r2scan+rvv10 (spin) | 500 | Cu2Cr4I4Br16 | 30.712 | 6 | −408.33849 |  | 0.6568 |
| VASP | r2scan+rvv10 (spin) | 600 | Cu2Cr4I4Br16 | 28.476 | 7 | −409.55919 | 0.048 | 0.0248 |
| VASP | r2scan+rvv10 (spin) | 600 | Cu2Cr4I4Br16 | 28.489 | 6 | −409.55723 | −0.016 | 0.0208 |
| VASP | r2scan+rvv10 (spin) | 600 | Cu2Cr4I4Br16 | 28.489 | 36 | −409.55850 | 0.044 | 0.0382 |
| VASP | r2scan+rvv10 (spin) | 600 | Cu2Cr4I4Br16 | 28.493 | 19 | −409.56025 | 0.016 | 0.0025 |
| VASP | r2scan+rvv10 | 500 | Cu2Cr4I4Br16 | 29.659 | 10 | −400.58574 |  | 0.6259 |
| VASP | r2scan+rvv10 (spin) | 500 | Cu2Cr4I4Br16 | 29.659 | 10 | −410.71000 |  | 0.0240 |
| VASP | r2scan+rvv10 (spin) | 500 | Cu2Cr4I4Br16 | 29.659 | 10 | −410.36119 |  | 0.1123 |
| VASP | r2scan+rvv10 (spin) | 500 | Cu2Cr4I4Br16 | 29.659 | 10 | −410.70212 |  | 0.0812 |
| VASP | r2scan+rvv10 (spin) | 500 | Cu2Cr4I4Br16 | 29.659 | 10 | −410.65231 |  | 0.1429 |
| VASP | r2scan+rvv10 (spin) | 500 | Cu2Cr4I4Br16 | 29.659 | 10 | −410.64610 |  | 0.1989 |
| VASP | r2scan+rvv10 (spin) | 500 | Cu2Cr4I4Br16 | 29.659 | 10 | −410.66541 |  | 0.2030 |
| VASP | r2scan+rvv10 (spin) | 500 | Cu2Cr4I4Br16 | 29.659 | 10 | −410.66454 |  | 0.1452 |
| VASP | r2scan+rvv10 (spin) | 600 | Cu2Cr4I4Br16 | 29.635 | 16 | −410.77580 | 0.003 | 0.0034 |
| VASP | r2scan+rvv10 (spin) | 600 | Cu2Cr4I4Br16 | 29.555 | 16 | −410.76951 | 0.010 | 0.0139 |
| VASP | r2scan+rvv10 | 500 | Cu2Cr4I4Br16 | 28.493 | 10 | −400.27799 |  | 1.3643 |
| VASP | r2scan+rvv10 (spin) | 500 | Cu2Cr4I4Br16 | 28.493 | 10 | −409.49014 |  | 0.0256 |
| VASP | r2scan+rvv10 (spin) | 500 | Cu2Cr4I4Br16 | 28.493 | 10 | −409.49014 |  | 0.0254 |
| VASP | r2scan+rvv10 (spin) | 500 | Cu2Cr4I4Br16 | 28.493 | 10 | −409.28198 |  | 0.2965 |
| VASP | r2scan+rvv10 (spin) | 500 | Cu2Cr4I4Br16 | 28.493 | 10 | −409.33101 |  | 0.2942 |
| VASP | r2scan+rvv10 (spin) | 500 | Cu2Cr4I4Br16 | 28.493 | 10 | −409.42066 |  | 0.0588 |
| VASP | r2scan+rvv10 (spin) | 500 | Cu2Cr4I4Br16 | 28.493 | 10 | −409.47833 |  | 0.0583 |
| VASP | r2scan+rvv10 (spin) | 500 | Cu2Cr4I4Br16 | 28.493 | 10 | −409.32236 |  | 0.2965 |
| VASP | r2scan+rvv10 (spin) | 600 | Cu2Cr4I4Br16 | 28.493 | 19 | −409.56025 | 0.039 | 0.0024 |
| VASP | r2scan+rvv10 (spin) | 600 | Cu2Cr4I4Br16 | 28.493 | 19 | −409.54960 | 0.023 | 0.0548 |
| VASP | r2scan+rvv10 (spin) | 500 | Cr2Br6 | 28.369 | 5 | −119.93638 |  | 0.0331 |
| VASP | r2scan+rvv10 (spin) | 600 | Cr2Br6 | 26.500 | 4 | −120.01670 | −0.012 | 0.0012 |
| VASP | r2scan+rvv10 | 500 | Cr2Br6 | 26.500 | 5 | −114.64651 |  | 0.4911 |
| VASP | r2scan+rvv10 (spin) | 500 | Cr2Br6 | 26.500 | 5 | −119.98256 |  | 0.0039 |
| VASP | r2scan+rvv10 (spin) | 500 | Cr2Br6 | 26.500 | 5 | −119.95068 |  | 0.0169 |
| VASP | r2scan+rvv10 (spin) | 500 | Cr4Br12 | 26.500 | 4 | −239.95925 |  | 0.0068 |
| VASP | r2scan+rvv10 (spin) | 500 | Cr2Br6 | 26.500 | 8 | −119.98248 |  | 0.0043 |
| VASP | r2scan+rvv10 (spin) | 500 | Cr4Br12 | 26.500 | 4 | −239.89882 |  | 0.0164 |
| VASP | r2scan+rvv10 (spin) | 600 | Cr2Br6 | 26.500 | 19 | −120.01570 | 0.073 | 0.0034 |
| VASP | r2scan+rvv10 (spin) | 500 | Cu1Br2 | 26.132 | 21 | −37.89992 |  | 0.0207 |
| VASP | r2scan+rvv10 (spin) | 600 | Cu1Br2 | 25.124 | 21 | −37.93075 | 0.018 | 0.0028 |
| VASP | r2scan+rvv10 (spin) | 600 | Cu1Br2 | 25.135 | 21 | −37.93103 | −0.007 | 0.0016 |
| VASP | r2scan+rvv10 (spin) | 600 | Cu1Br2 | 25.135 | 117 | −37.93085 | 0.030 | 0.0021 |
| VASP | r2scan+rvv10 | 500 | Cu1Br2 | 25.135 | 36 | −37.81026 |  | 0.0067 |
| VASP | r2scan+rvv10 (spin) | 500 | Cu1Br2 | 25.135 | 36 | −37.93491 |  | 0.0021 |
| VASP | r2scan+rvv10 (spin) | 500 | Cu2Br4 | 25.135 | 34 | −75.84615 |  | 0.0148 |
| VASP | r2scan+rvv10 (spin) | 500 | Cu1Br2 | 25.135 | 41 | −37.93501 |  | 0.0013 |
| VASP | r2scan+rvv10 (spin) | 500 | Cu2Br4 | 25.135 | 21 | −75.87155 |  | 0.0112 |
| VASP | r2scan+rvv10 (spin) | 500 | Cu2Br4 | 25.135 | 28 | −75.88834 |  | 0.0127 |
| VASP | r2scan+rvv10 (spin) | 500 | Cu1Br2 | 25.135 | 50 | −37.93508 |  | 0.0020 |
| VASP | r2scan+rvv10 (spin) | 500 | Cu2Br4 | 25.135 | 37 | −75.85694 |  | 0.0217 |
| VASP | r2scan+rvv10 (spin) | 500 | Cu1Br2 | 25.135 | 46 | −37.93512 |  | 0.0022 |
| VASP | r2scan+rvv10 (spin) | 600 | Cu2Br4 | 25.135 | 50 | −75.88147 | −0.046 | 0.0122 |
| VASP | r2scan+rvv10 (spin) | 500 | Cu1Br2 | 26.132 | 57 | −37.90015 |  | 0.0210 |
| VASP | r2scan+rvv10 (spin) | 500 | Cu2Br4 | 26.132 | 34 | −75.85753 |  | 0.0291 |
| VASP | r2scan+rvv10 (spin) | 500 | Cu1Br2 | 26.132 | 60 | −37.90014 |  | 0.0207 |
| VASP | r2scan+rvv10 (spin) | 600 | Cu2Br4 | 24.952 | 13 | −75.88656 | −0.033 | 0.0044 |
| VASP | r2scan+rvv10 (spin) | 600 | Cu2Br4 | 24.887 | 17 | −75.88864 | 0.004 | 0.0014 |
| VASP | r2scan+rvv10 (spin) | 600 | Cu2Br4 | 24.887 | 43 | −75.88856 | 0.022 | 0.0007 |
| VASP | r2scan+rvv10 (spin) | 500 | Cr2Br6 | 31.342 | 5 | −119.78610 |  | 0.0491 |
| VASP | r2scan+rvv10 (spin) | 600 | Cr2Br6 | 26.514 | 4 | −120.01686 | −0.056 | 0.0121 |
| VASP | r2scan+rvv10 (spin) | 600 | Cr2Br6 | 26.520 | 4 | −120.01687 | 0.001 | 0.0023 |
| VASP | r2scan+rvv10 | 500 | Cr2Br6 | 26.520 | 5 | −114.64623 |  | 0.4876 |
| VASP | r2scan+rvv10 (spin) | 500 | Cr2Br6 | 26.520 | 5 | −119.98259 |  | 0.0047 |
| VASP | r2scan+rvv10 (spin) | 500 | Cr2Br6 | 26.520 | 5 | −119.95069 |  | 0.0184 |
| VASP | r2scan+rvv10 (spin) | 500 | Cr4Br12 | 26.520 | 4 | −239.95900 |  | 0.0047 |
| VASP | r2scan+rvv10 (spin) | 500 | Cr2Br6 | 26.520 | 8 | −119.98230 |  | 0.0048 |
| VASP | r2scan+rvv10 (spin) | 500 | Cr4Br12 | 26.520 | 4 | −239.89850 |  | 0.0183 |
| VASP | r2scan+rvv10 (spin) | 600 | Cr2Br6 | 26.520 | 19 | −120.01568 | 0.067 | 0.0014 |
| VASP | r2scan+rvv10 (spin) | 500 | Cr2Br6 | 31.342 | 14 | −119.78608 |  | 0.0490 |
| VASP | r2scan+rvv10 (spin) | 500 | Cr2Br6 | 31.342 | 14 | −119.75584 |  | 0.0468 |
| VASP | r2scan+rvv10 (spin) | 500 | Cr4Br12 | 31.342 | 8 | −239.57105 |  | 0.0500 |
| VASP | r2scan+rvv10 (spin) | 600 | Cu2Cr4I4Br16 | 28.493 | 19 | −409.56024 | 0.063 | 0.0042 |

Further known sources of error: the choice of spin order or orbital filling.
